# Inelastic neutron scattering: K3AgSe2O6, polymorph S21

The nominal charges in K3AgSe2O6 are K +1, Ag +1, Se +4 and O -2.

Inelastic neutron scattering of polymorph S21: peaks of a powder's coherent one-phonon spectrum at 20 K, from the learned potential's phonons, averaged over Q from 2 to 10 1/Å
A peak is a bin, 1.31 meV wide, that stands over three combined standard errors above the dip between it and any higher one. The search starts after the first bin that lies wholly above 0.1 THz, and at most the ten highest are listed.
| Energy (meV) | THz | S (fm² per meV and atom) | Standard error of S over ten batches of directions |
| --- | --- | --- | --- |
| 7.2 | 1.75 | 0.2611 | ±0.0025 |
| 23.0 | 5.56 | 0.0880 | ±0.0012 |
| 29.6 | 7.15 | 0.0973 | ±0.0014 |
| 48.0 | 11.60 | 0.0723 | ±0.0010 |
| 54.5 | 13.19 | 0.0335 | ±0.0007 |
| 57.2 | 13.82 | 0.0384 | ±0.0004 |
| 90.0 | 21.77 | 0.0230 | ±0.0004 |
| 94.0 | 22.72 | 0.0183 | ±0.0005 |
| 99.2 | 23.99 | 0.0254 | ±0.0006 |
| 103.2 | 24.95 | 0.0125 | ±0.0004 |

Limits and warnings
The bars cover the sampling alone. Incoherent scattering, absorption, scattering by several phonons and the modes' widths are left out, as is which Q and E an instrument can reach.
In S21 43% of the rms force at 600 K isn't harmonic, so its values at that temperature and above are rough.
For Ag in S21 46% of the rms force isn't harmonic at 300 K, so that element's motion is rough from there.
No separate long-range electric term is added to the phonons, so the splitting of longitudinal from transverse optical modes is missing at Γ and rough near it.

Wall time and hardware
The phonons, the pair distributions and the neutron spectra together, in the learned potential, for S21 (24 atoms in the cell): 10 s on one H100 and 20 CPU cores, both shared with up to five other calculations.
